# Phonons of TeCl4 in DFT: In4TeCl16

Calculated with VASP (r²SCAN+rVV10) and phonopy.

## The displacements

| Run | Atom | Displacement (Å) | Energy above the undisplaced cell (meV) | Restoring force over displacement (eV/Å²) | Electronic steps |
| --- | --- | --- | --- | --- | --- |
| 1 | Cl 1 | 0.0000 0.0200 0.0000 | 0.37 | 2.660 | 12 |
| 2 | Cl 1 | −0.0022 0.0072 −0.0185 | 0.58 | 2.612 | 12 |
| 3 | Cl 1 | −0.0200 0.0000 −0.0000 | 0.43 | 2.412 | 14 |
| 4 | Cl 3 | 0.0000 0.0200 0.0000 | 0.44 | 1.456 | 12 |
| 5 | Cl 3 | −0.0022 0.0072 −0.0185 | 2.10 | 10.938 | 12 |
| 6 | Cl 3 | −0.0200 0.0000 −0.0000 | 0.71 | 3.066 | 12 |
| 7 | Cl 5 | 0.0000 0.0200 0.0000 | 2.60 | 11.824 | 12 |
| 8 | Cl 5 | −0.0022 0.0072 −0.0185 | 0.76 | 2.354 | 12 |
| 9 | Cl 5 | −0.0200 0.0000 −0.0000 | 0.58 | 1.312 | 12 |
| 10 | Cl 7 | 0.0000 0.0200 0.0000 | 0.28 | 1.445 | 12 |
| 11 | Cl 7 | −0.0022 0.0072 −0.0185 | 0.40 | 1.768 | 12 |
| 12 | Cl 7 | −0.0200 0.0000 −0.0000 | 2.13 | 11.036 | 12 |
| 13 | Cl 13 | 0.0000 0.0200 0.0000 | 2.12 | 12.292 | 12 |
| 14 | Cl 13 | −0.0022 0.0072 −0.0185 | 0.39 | 3.397 | 12 |
| 15 | Cl 13 | −0.0200 0.0000 −0.0000 | 0.35 | 1.351 | 12 |
| 16 | Cl 17 | 0.0000 0.0200 0.0000 | 0.26 | 1.354 | 12 |
| 17 | Cl 17 | −0.0022 0.0072 −0.0185 | 2.20 | 10.065 | 12 |
| 18 | Cl 17 | −0.0200 0.0000 −0.0000 | 0.50 | 2.140 | 12 |
| 19 | Cl 19 | 0.0000 0.0200 0.0000 | 0.89 | 2.650 | 12 |
| 20 | Cl 19 | −0.0022 0.0072 −0.0185 | 0.35 | 2.105 | 14 |
| 21 | Cl 19 | −0.0200 0.0000 −0.0000 | 0.24 | 2.988 | 12 |
| 22 | Cl 35 | 0.0000 0.0200 0.0000 | 0.22 | 1.556 | 12 |
| 23 | Cl 35 | −0.0022 0.0072 −0.0185 | 0.67 | 2.005 | 12 |
| 24 | Cl 35 | −0.0200 0.0000 −0.0000 | 2.26 | 11.919 | 12 |
| 25 | Te 65 | 0.0000 0.0200 0.0000 | 3.02 | 14.475 | 12 |
| 26 | Te 65 | −0.0022 0.0072 −0.0185 | 2.93 | 14.925 | 14 |
| 27 | Te 65 | −0.0200 0.0000 −0.0000 | 2.90 | 14.919 | 14 |
| 28 | Te 67 | 0.0000 0.0200 0.0000 | 3.29 | 13.913 | 12 |
| 29 | Te 67 | −0.0022 0.0072 −0.0185 | 3.07 | 15.325 | 14 |
| 30 | Te 67 | −0.0200 0.0000 −0.0000 | 3.14 | 14.657 | 14 |
| 31 | Cl 1 | 0.0000 −0.0200 0.0000 | 0.75 | 2.800 | 13 |
| 32 | Cl 1 | 0.0022 −0.0072 0.0185 | 0.47 | 2.533 | 13 |
| 33 | Cl 1 | 0.0200 0.0000 0.0000 | 0.58 | 2.533 | 14 |
| 34 | Cl 3 | 0.0000 −0.0200 0.0000 | 0.17 | 1.451 | 12 |
| 35 | Cl 3 | 0.0022 −0.0072 0.0185 | 2.13 | 10.155 | 12 |
| 36 | Cl 3 | 0.0200 0.0000 0.0000 | 0.52 | 2.980 | 12 |
| 37 | Cl 5 | 0.0000 −0.0200 0.0000 | 1.93 | 10.807 | 12 |
| 38 | Cl 5 | 0.0022 −0.0072 0.0185 | 0.21 | 2.390 | 12 |
| 39 | Cl 5 | 0.0200 0.0000 0.0000 | −0.03 | 1.285 | 12 |
| 40 | Cl 7 | 0.0000 −0.0200 0.0000 | 0.31 | 1.438 | 12 |
| 41 | Cl 7 | 0.0022 −0.0072 0.0185 | 0.33 | 1.764 | 12 |
| 42 | Cl 7 | 0.0200 0.0000 0.0000 | 2.14 | 10.215 | 12 |
| 43 | Cl 13 | 0.0000 −0.0200 0.0000 | 2.62 | 11.314 | 12 |
| 44 | Cl 13 | 0.0022 −0.0072 0.0185 | 0.99 | 3.372 | 12 |
| 45 | Cl 13 | 0.0200 0.0000 0.0000 | 0.24 | 1.491 | 12 |
| 46 | Cl 17 | 0.0000 −0.0200 0.0000 | 0.31 | 1.378 | 12 |
| 47 | Cl 17 | 0.0022 −0.0072 0.0185 | 2.02 | 10.911 | 12 |
| 48 | Cl 17 | 0.0200 0.0000 0.0000 | 0.38 | 2.176 | 12 |
| 49 | Cl 19 | 0.0000 −0.0200 0.0000 | 0.18 | 2.543 | 14 |
| 50 | Cl 19 | 0.0022 −0.0072 0.0185 | 0.53 | 2.191 | 14 |
| 51 | Cl 19 | 0.0200 0.0000 0.0000 | 0.98 | 3.036 | 14 |
| 52 | Cl 35 | 0.0000 −0.0200 0.0000 | 0.42 | 1.556 | 12 |
| 53 | Cl 35 | 0.0022 −0.0072 0.0185 | 0.15 | 1.963 | 12 |
| 54 | Cl 35 | 0.0200 0.0000 0.0000 | 2.34 | 11.012 | 12 |
| 55 | Te 65 | 0.0000 −0.0200 0.0000 | 2.61 | 13.608 | 14 |
| 56 | Te 65 | 0.0022 −0.0072 0.0185 | 2.93 | 14.264 | 14 |
| 57 | Te 65 | 0.0200 0.0000 0.0000 | 2.95 | 14.241 | 14 |
| 58 | Te 67 | 0.0000 −0.0200 0.0000 | 2.47 | 14.798 | 14 |
| 59 | Te 67 | 0.0022 −0.0072 0.0185 | 2.95 | 14.677 | 14 |
| 60 | Te 67 | 0.0200 0.0000 0.0000 | 2.91 | 15.471 | 14 |

## The run that the report quotes

```
DAV:   8    -0.834310758646E+03    0.28265E-05   -0.87680E-04   816   0.536E-02    0.204E-01
DAV:   9    -0.834310864785E+03   -0.10614E-03   -0.28620E-04   744   0.316E-02    0.783E-02
DAV:  10    -0.834310917805E+03   -0.53020E-04   -0.49470E-05   768   0.127E-02    0.546E-02
DAV:  11    -0.834310910467E+03    0.73387E-05   -0.11232E-05   672   0.678E-03    0.275E-02
DAV:  12    -0.834310912968E+03   -0.25013E-05   -0.61262E-06   448   0.403E-03    0.217E-02
DAV:  13    -0.834310910418E+03    0.25504E-05   -0.10963E-06   392   0.223E-03    0.131E-02
DAV:  14    -0.834310910300E+03    0.11732E-06   -0.12657E-06   392   0.190E-03
   1 F= -.83431091E+03 E0= -.83431091E+03  d E =-.102127E-12
```

```
  FREE ENERGIE OF THE ION-ELECTRON SYSTEM (eV)
  ---------------------------------------------------
  free  energy   TOTEN  =      -834.31091030 eV

  energy  without entropy=     -834.31091030  energy(sigma->0) =     -834.31091030
 POSITION                                       TOTAL-FORCE (eV/Angst)
 -----------------------------------------------------------------------------------
    -15.94457     10.49962     -1.62991        -0.007352      0.009590      0.005304
     -7.56504      5.30582     -1.61337         0.001996      0.010733      0.008865
    -11.75892      2.71917     -5.97570         0.003829     -0.006752     -0.008654
     -3.37939      7.91297     -5.95916         0.005725     -0.007155     -0.006136
     -9.86230      7.79724     -9.21225         0.015080     -0.015006      0.007570
     -1.48277     12.99104     -9.19572         0.014580     -0.017233      0.008853
    -10.96895     10.47398     -3.28743        -0.006941      0.001235      0.003866
     -2.58942      5.28018     -3.27089         0.004914     -0.000380     -0.001073
     -8.36916      7.66843    -12.65469         0.008162      0.006283      0.003281
    -16.74869     12.86224    -12.67123         0.004334      0.006761     -0.006626
    -14.18377     10.49961     -5.11524        -0.000642      0.010170     -0.007581
     -5.80424      5.30581     -5.09870         0.017207      0.012259     -0.005234
     -5.82311     10.44996     -5.04536         0.026182      0.018276     -0.010697
    -14.20264      5.25616     -5.06190         0.003166      0.015213     -0.010202
     -4.17529      5.08179     -8.29236        -0.001014     -0.010311      0.010482
    -12.55482     10.27559     -8.30890        -0.005043     -0.009333      0.006863
     -5.82327     15.40308    -13.25452         0.003657      0.001165      0.008159
    -14.20280     10.20928    -13.27106         0.002597      0.000929      0.006772
     -8.47886      2.53483     -4.26583         0.004720     -0.000301      0.005411
    -16.85839      7.72863     -4.28237        -0.021167     -0.015415     -0.009291
    -10.81288      5.13143    -11.74089         0.003537     -0.014989     -0.010162
     -2.43335     10.32523    -11.72435         0.003440     -0.015023     -0.010225
     -9.21303      5.37212     -6.57553         0.002672      0.000356      0.006637
     -0.83350     10.56593     -6.55899         0.000645      0.000118      0.003182
     -4.89044      2.53483     -2.44624         0.038184     -0.021472      0.012785
    -13.26997      7.72863     -2.46277         0.016623     -0.017803      0.009357
     -2.41449      5.08179    -11.77769         0.005509     -0.009403     -0.005870
    -10.79402     10.27559    -11.79423         0.001403     -0.009124     -0.008034
    -13.46863     13.04657    -10.96137        -0.019491      0.017057     -0.009673
     -5.08910      7.85277    -10.94483        -0.017212      0.018228     -0.008557
    -13.25206      2.59037     -2.53326         0.014652      0.014644      0.007842
     -4.87253      7.78417     -2.51672         0.015651      0.011466      0.007843
     -9.88021     13.04657     -9.14177         0.017164      0.018105      0.009037
     -1.50068      7.85277     -9.12523         0.019397      0.016408      0.009414
     -3.49252      2.50053     -5.91272         0.199003      0.004909     -0.045958
    -11.87205      7.69434     -5.92926        -0.007695      0.005225      0.017231
     -8.48228     13.08086    -12.60825        -0.004030     -0.005088      0.016108
    -16.86181      7.88706    -12.62479        -0.004625     -0.005062      0.015992
     -7.57919     10.30123     -9.96643        -0.002293     -0.000443      0.001757
    -15.95872      5.10743     -9.98296        -0.004022     -0.000736      0.003289
     -9.14604     10.20928     -6.83207        -0.004324      0.001169     -0.010393
    -17.52557      5.01548     -6.84861        -0.002910      0.000071     -0.002330
     -9.87679      2.50054     -0.79935         0.007400      0.005119     -0.015687
     -1.49726      7.69434     -0.78281         0.002930      0.005064     -0.015696
     -9.98991      7.91297     -0.75291        -0.004493     -0.006799      0.005883
     -1.61038      2.71917     -0.73637        -0.004838     -0.006757      0.005490
     -5.10700     12.99103    -10.87434        -0.014392     -0.012989     -0.008747
    -13.48653      7.79723    -10.89088        -0.015405     -0.015003     -0.007800
     -8.49677      7.78416     -4.19535        -0.015894      0.025325     -0.007795
    -16.87630      2.59036     -4.21189        -0.016875      0.016847     -0.008413
     -6.60015     12.86224     -7.43190         0.039270      0.007087      0.066774
    -14.97968      7.66843     -7.44844        -0.005291      0.006881      0.005160
    -12.53596      5.13144     -8.36224        -0.003947     -0.014672      0.010071
     -4.15643     10.32524     -8.34571        -0.003375     -0.012040      0.008732
    -10.77987      5.28017     -3.44118         0.001553      0.002011     -0.001791
     -2.40034     10.47397     -3.42464        -0.003818      0.001246     -0.001634
     -7.54618     10.44997     -1.66671        -0.003019      0.014066      0.010990
    -15.92571      5.25617     -1.68325        -0.003665      0.014955      0.010196
     -7.39012      5.10742    -10.12017         0.005780     -0.000625     -0.003657
    -15.76965     10.30122    -10.13671        -0.000561     -0.000795     -0.001390
    -12.53580      0.17832     -0.15308        -0.003488     -0.001104     -0.007376
     -4.15627      5.37212     -0.13654        -0.002144     -0.001262     -0.006821
    -14.86655     13.08087     -7.49488         0.000711     -0.005197     -0.015341
     -6.48702      7.88707     -7.47835         0.008030     -0.004949     -0.017130
     -8.60501      5.43355     -4.30679        -0.004774     -0.041711     -0.007141
    -16.98454     10.62735     -4.32332         0.011872     -0.015397      0.000604
     -5.71842      2.40021     -5.25822        -0.301252     -0.028585     -0.009258
    -14.11795      7.59401     -5.27480         0.014920     -0.024221     -0.009062
     -7.63088      2.40021     -1.45381        -0.029907     -0.022486     -0.018535
    -16.01041      7.59401     -1.47034        -0.004941     -0.023377      0.009229
    -10.72819     13.18120    -11.95380         0.008728      0.023028     -0.008325
     -2.34866      7.98740    -11.93726         0.008693      0.023277     -0.008121
     -5.21525      4.95406    -10.98578        -0.011528      0.004366     -0.005785
    -13.59478     10.14786    -11.00232         0.002053      0.008747     -0.005069
    -12.62065     13.18120     -8.14934        -0.000745      0.022661      0.010637
     -4.24112      7.98740     -8.13280        -0.013959      0.020455      0.010439
    -13.14382     10.62735     -2.42182         0.012419     -0.007483      0.003856
     -4.76429      5.43355     -2.40528        -0.012543      0.001810      0.007365
     -9.75406     10.14786     -9.10082         0.006559      0.008549      0.010343
     -1.37453      4.95406     -9.08428         0.004665      0.014615     -0.004398
 -----------------------------------------------------------------------------------
    total drift:                                0.000200      0.000000     -0.000024
```

## Frequencies at the wave vectors that the supercell holds, in THz

(0.500, 0.500, 0.000): 0.79 0.79 0.84 0.84 0.96 0.96 1.09 1.09 1.19 1.19 1.24 1.24 1.34 1.34 1.42 1.42 1.57 1.57 1.63 1.63 1.67 1.67 1.77 1.77 1.87 1.87 1.91 1.91 1.98 1.98 2.08 2.08 2.14 2.14 2.23 2.23 2.32 2.32 2.36 2.36 2.41 2.41 2.46 2.46 2.79 2.79 2.85 2.85 2.97 2.97 3.09 3.09 3.59 3.59 3.66 3.66 3.75 3.75 3.77 3.77 3.80 3.80 3.82 3.82 3.91 3.91 4.05 4.05 4.08 4.08 4.12 4.12 4.19 4.19 4.36 4.36 4.44 4.44 4.46 4.46 4.54 4.54 4.56 4.56 4.77 4.77 5.09 5.09 5.59 5.59 5.79 5.79 5.80 5.80 6.07 6.07 9.47 9.47 9.68 9.68 9.72 9.72 9.85 9.85 9.93 9.93 10.07 10.07 10.21 10.21 10.26 10.26 10.46 10.46 10.52 10.52 10.71 10.71 10.99 10.99

Further known sources of error: the phonons' missing dipole–dipole term.
